# Self-consistent phonons for F3-1: K2AgPb3AuO6

Its self-consistent runs, the preliminary ones and those for corrections included. Energies and band edges depend on the cutoff and k-points, and different programs and functionals share no zero. A gap that is reported also takes in k-points off these meshes
| Program | Functional | Cutoff (eV) | Cell | Å³/atom | k-points | Energy (eV) | Band edges on its mesh (eV) | Pressure (GPa) | Largest force (eV/Å) |
| --- | --- | --- | --- | --- | --- | --- | --- | --- | --- |
| Our DFT code | r2scan+rvv10 | 500 | K2Ag1Pb3Au1O6 | 18.179 | 26 | −63006.81158 | 8.1267 10.0536 | −0.274 | 0.0515 |
| Our DFT code | r2scan+rvv10 | 500 | K2Ag1Pb3Au1O6 | 18.119 | 26 | −63006.81247 | 8.1771 10.1102 | −0.002 | 0.0065 |
| Our DFT code | r2scan+rvv10 | 500 | K2Ag1Pb3Au1O6 | 18.119 | 106 | −63006.81270 | 8.1740 9.9887 | −0.003 | 0.0065 |
| Our DFT code | r2scan+rvv10 | 500 | K2Ag1Pb3Au1O6 | 18.119 | 34 | −63006.81244 | 8.1915 9.9092 | −0.002 | 0.0066 |
| Our DFT code | r2scan+rvv10 | 500 | K8Ag4Pb12Au4O24 | 19.031 | 10 | −252020.35708 | 7.6046 8.6379 | −0.737 | 2.7567 |
| Our DFT code | r2scan+rvv10 | 500 | K8Ag4Pb12Au4O24 | 19.031 | 10 | −252021.09559 | 7.8069 9.1491 | −0.330 | 4.0729 |
| Our DFT code | r2scan+rvv10 | 500 | K8Ag4Pb12Au4O24 | 19.031 | 10 | −252021.31440 | 7.6533 8.9849 | −1.804 | 3.8134 |
| Our DFT code | r2scan+rvv10 | 500 | K8Ag4Pb12Au4O24 | 19.031 | 10 | −252020.52409 | 7.6549 8.7775 | −0.045 | 4.6052 |
| Our DFT code | r2scan+rvv10 | 500 | K8Ag4Pb12Au4O24 | 19.031 | 10 | −252020.15691 | 7.7167 8.8950 | −0.737 | 5.1548 |
| Our DFT code | r2scan+rvv10 | 500 | K8Ag4Pb12Au4O24 | 19.031 | 10 | −252020.39550 | 7.5853 9.1952 | −1.081 | 3.9752 |
| Our DFT code | r2scan+rvv10 | 500 | K8Ag4Pb12Au4O24 | 19.031 | 10 | −252020.28086 | 7.6011 8.6892 | −0.751 | 4.2016 |
| Our DFT code | r2scan+rvv10 | 500 | K8Ag4Pb12Au4O24 | 19.031 | 10 | −252021.60568 | 7.6611 8.8895 | −1.375 | 2.9679 |
| Our DFT code | r2scan+rvv10 | 500 | K8Ag4Pb12Au4O24 | 19.031 | 10 | −252021.79450 | 7.6724 8.9275 | −1.245 | 2.4692 |
| Our DFT code | r2scan+rvv10 | 500 | K8Ag4Pb12Au4O24 | 19.031 | 10 | −252021.68562 | 7.6529 9.1196 | −0.316 | 2.9554 |
| Our DFT code | r2scan+rvv10 | 500 | K8Ag4Pb12Au4O24 | 19.031 | 10 | −252019.77089 | 7.5682 8.5728 | −1.562 | 3.9554 |
| Our DFT code | r2scan+rvv10 | 500 | K8Ag4Pb12Au4O24 | 19.031 | 10 | −252020.76924 | 7.4869 8.9614 | −1.003 | 3.3200 |
| Our DFT code | r2scan+rvv10 | 500 | K8Ag4Pb12Au4O24 | 19.031 | 10 | −252019.60516 | 7.6403 8.9237 | −1.029 | 5.2519 |
| Our DFT code | r2scan+rvv10 | 500 | K8Ag4Pb12Au4O24 | 19.031 | 10 | −252020.92221 | 7.7293 9.1109 | −0.161 | 4.4032 |
